# A molecule's splitting by DFT for S4: Zn3Ag2As2O9

Its self-consistent runs, the preliminary ones and those for corrections included. Energies and band edges depend on the cutoff and k-points, and different programs and functionals share no zero. A gap that is reported also takes in k-points off these meshes
| Program | Functional | Cutoff (eV) | Cell | Å³/atom | k-points | Energy (eV) | Band edges on its mesh (eV) | Pressure (GPa) | Largest force (eV/Å) |
| --- | --- | --- | --- | --- | --- | --- | --- | --- | --- |
| Our DFT code | r2scan | 500 | Ag4Zn6As4O18 | 12.272 | 14 | −80055.67830 | 8.2419 9.5269 | 1.087 | 0.1118 |
| Our DFT code | r2scan | 500 | Ag4Zn6As4O18 | 12.487 | 14 | −80055.71451 | 7.9341 9.2504 | −0.002 | 0.0038 |
| Our DFT code | r2scan | 500 | Ag4Zn6As4O18 | 12.487 | 62 | −80055.71560 | 7.9587 9.2503 | −0.001 | 0.0037 |
| Our DFT code | r2scan | 500 | O36Zn12As8Ag8 | 32.335 | 4 | −160104.26908 | −0.8491 0.9765 | −0.071 | 1.0189 |
| Our DFT code | r2scan | 500 | O36Zn12As8Ag8 | 32.335 | 4 | −160104.38828 | −0.8872 0.9754 | −0.044 | 0.9698 |
| Our DFT code | r2scan | 500 | O1H2 | 650.000 | 1 | −600.36901 | −7.5530 −0.3188 | −0.000 | 0.0027 |
| Our DFT code | r2scan | 500 | O37Zn12As8Ag8H2 | 30.888 | 4 | −160705.15328 | −0.5962 1.2326 | −0.184 | 0.9567 |
| Our DFT code | r2scan | 500 | O37Zn12As8Ag8H2 | 30.888 | 4 | −160705.15708 | −0.5903 1.2352 | −0.168 | 0.9568 |
| Our DFT code | r2scan | 500 | O37Zn12As8Ag8H2 | 30.888 | 4 | −160705.15728 | −0.5912 1.2341 | −0.163 | 0.9575 |
| Our DFT code | r2scan | 500 | O37Zn12As8Ag8H2 | 30.888 | 4 | −160705.17447 | −0.6217 1.2129 | −0.106 | 0.9550 |
| Our DFT code | r2scan | 500 | O37Zn12As8Ag8H2 | 30.888 | 4 | −160705.23842 | −0.6451 1.1944 | −0.125 | 0.9503 |
| Our DFT code | r2scan | 500 | O37Zn12As8Ag8H2 | 30.888 | 4 | −160705.25945 | −0.6461 1.1842 | −0.129 | 0.9468 |
| Our DFT code | r2scan | 500 | O37Zn12As8Ag8H2 | 30.888 | 4 | −160705.26197 | −0.6149 1.1791 | −0.122 | 0.9462 |
| Our DFT code | r2scan | 500 | O37Zn12As8Ag8H2 | 30.888 | 4 | −160704.83990 | −0.7158 1.1372 | −0.067 | 0.9624 |
| Our DFT code | r2scan | 500 | O37Zn12As8Ag8H2 | 30.888 | 4 | −160704.91968 | −0.7181 1.1379 | −0.105 | 0.9689 |
| Our DFT code | r2scan | 500 | O37Zn12As8Ag8H2 | 30.888 | 4 | −160705.00911 | −0.6986 1.1589 | −0.121 | 0.9706 |
| Our DFT code | r2scan | 500 | O37Zn12As8Ag8H2 | 30.888 | 4 | −160705.16768 | −0.6150 1.2385 | −0.158 | 0.9739 |
| Our DFT code | r2scan | 500 | O37Zn12As8Ag8H2 | 30.888 | 4 | −160705.37731 | −0.5277 1.3167 | −0.159 | 0.9681 |
| Our DFT code | r2scan | 500 | O37Zn12As8Ag8H2 | 30.888 | 4 | −160705.51623 | −0.5266 1.3202 | −0.111 | 0.9778 |
| Our DFT code | r2scan | 500 | O37Zn12As8Ag8H2 | 30.888 | 4 | −160705.58056 | −0.5445 1.3034 | −0.056 | 0.9756 |
| Our DFT code | r2scan | 500 | O37Zn12As8Ag8H2 | 30.888 | 4 | −160705.62043 | −0.5358 1.3077 | −0.051 | 0.9730 |
| Our DFT code | r2scan | 500 | O37Zn12As8Ag8H2 | 30.888 | 4 | −160705.65610 | −0.5392 1.2992 | −0.063 | 0.9715 |
| Our DFT code | r2scan | 500 | O37Zn12As8Ag8H2 | 30.888 | 4 | −160705.68459 | −0.5339 1.2990 | −0.081 | 0.9716 |
| Our DFT code | r2scan | 500 | O37Zn12As8Ag8H2 | 30.888 | 4 | −160705.71153 | −0.5317 1.2996 | −0.065 | 0.9744 |
| Our DFT code | r2scan | 500 | O37Zn12As8Ag8H2 | 30.888 | 4 | −160705.73475 | −0.5626 1.2685 | −0.045 | 0.9878 |
| Our DFT code | r2scan | 500 | O37Zn12As8Ag8H2 | 30.888 | 4 | −160705.75189 | −0.6449 1.1845 | −0.036 | 1.0202 |
| Our DFT code | r2scan | 500 | O37Zn12As8Ag8H2 | 30.888 | 4 | −160705.75500 | −0.6828 1.0895 | −0.028 | 1.0569 |
| Our DFT code | r2scan | 500 | O37Zn12As8Ag8H2 | 30.888 | 4 | −160705.74279 | −0.6566 0.9358 | −0.101 | 1.0989 |
| Our DFT code | r2scan | 500 | O37Zn12As8Ag8H2 | 30.888 | 4 | −160705.75504 | −0.6832 1.0893 | −0.028 | 1.0570 |
| Our DFT code | r2scan | 500 | O37Zn12As8Ag8H2 | 30.888 | 4 | −160705.72671 | −0.5398 1.3062 | −0.125 | 0.9914 |
| Our DFT code | r2scan | 500 | O37Zn12As8Ag8H2 | 30.888 | 4 | −160705.55587 | −0.6605 1.1893 | 0.006 | 0.9621 |
| Our DFT code | r2scan | 500 | O37Zn12As8Ag8H2 | 30.888 | 4 | −160705.76708 | −0.6725 1.1396 | −0.032 | 1.0479 |
| Our DFT code | r2scan | 500 | O37Zn12As8Ag8H2 | 30.888 | 4 | −160705.75098 | −0.6778 0.9682 | −0.104 | 1.0665 |
| Our DFT code | r2scan | 500 | O37Zn12As8Ag8H2 | 30.888 | 4 | −160705.26625 | −0.6285 1.1858 | −0.104 | 0.9424 |
| Our DFT code | r2scan | 500 | O37Zn12As8Ag8H2 | 30.888 | 6 | −160705.15960 | −0.5891 1.2340 | −0.163 | 0.9571 |
| Our DFT code | r2scan | 500 | O36Zn12As8Ag8 | 32.335 | 6 | −160104.39053 | −0.8876 0.9752 | −0.044 | 0.9695 |
| Our DFT code | r2scan | 500 | O36Zn12As8Ag8 | 32.335 | 4 | −160104.38806 | −0.8835 0.9779 | −0.041 | 0.9690 |
| Our DFT code | r2scan | 500 | O37Zn12As8Ag8H2 | 30.888 | 6 | −160705.76915 | −0.6646 1.1392 | −0.032 | 1.0476 |
| Our DFT code | r2scan | 500 | O36Zn12As8Ag8 | 32.335 | 4 | −160104.38803 | −0.8842 0.9771 | −0.041 | 0.9694 |
| Our DFT code | r2scan | 500 | O37Zn12As8Ag8H2 | 30.888 | 6 | −160705.26844 | −0.6288 1.1857 | −0.104 | 0.9421 |
